# More states and competing phases in DFT: Si3SnGeO9

DFT here is VASP in r²SCAN+rVV10.

S2, as DFT relaxed it:
P-1; a 9.382, b 9.792, c 10.221, α 72.9, β 76.3, γ 62.6
Si 2i 0.663 0.346 0.213
Si 2i 0.830 0.153 0.805
Si 2i 0.090 0.352 0.280
Si 2i 0.694 0.499 0.705
Si 2i 0.821 0.000 0.295
Si 2i 0.740 0.481 0.401
Sn 2i 0.010 0.319 0.990
Sn 2i 0.482 0.185 0.013
Ge 2i 0.404 0.152 0.709
Ge 2i 0.767 0.014 0.599
O 2i 0.346 0.350 0.703
O 2i 0.934 0.424 0.389
O 2i 0.704 0.355 0.357
O 2i 0.826 0.330 0.776
O 2i 0.663 0.498 0.557
O 2i 0.873 0.998 0.436
O 2i 0.144 0.167 0.287
O 2i 0.564 0.070 0.585
O 2i 0.774 0.156 0.664
O 2i 0.677 0.167 0.238
O 2i 0.475 0.463 0.195
O 2i 0.018 0.029 0.816
O 2i 0.761 0.630 0.685
O 2i 0.764 0.860 0.322
O 2i 0.049 0.440 0.124
O 2i 0.462 0.058 0.874
O 2i 0.720 0.114 0.940
O 2i 0.778 0.389 0.083
Si has 4 O at 1.58–1.65 Å; Sn has 3 O at 2.03–2.24 Å; Ge has 4 O at 1.73–1.76 Å.

The relaxation of S2 on the coarser k-mesh, printed by the script:
step   energy/eV  volume/Å³  force/(eV/Å)  pressure/GPa  cycles
   1  -603.79426    807.308        0.4251         1.732      12
   2  -603.83326    791.264        0.4261         2.024      11
   3  -603.90487    786.049          0.19        -0.322      11
   4  -603.91687     793.92         0.119        -0.238      13
   5  -603.92607    793.013        0.0516         0.035      13
   6  -603.92369    789.124        0.0736         0.141      12
   7  -603.92885    791.155        0.0226        -0.012      18

VASP's OSZICAR for S2, on the final 3×3×3 k-mesh:
       N       E                     dE             d eps       ncg     rms          rms(c)
DAV:   1    -0.603824097254E+03   -0.60382E+03   -0.11154E+01 13280   0.252E+01    0.829E+00
DAV:   2    -0.603915691460E+03   -0.91594E-01   -0.14420E+00 14000   0.678E+00    0.666E+00
DAV:   3    -0.603945589625E+03   -0.29898E-01   -0.51352E-01 13980   0.474E+00    0.139E+00
DAV:   4    -0.603929695180E+03    0.15894E-01   -0.76187E-02 14000   0.252E+00    0.909E-01
DAV:   5    -0.603929285522E+03    0.40966E-03   -0.19226E-02 14000   0.770E-01    0.601E-01
DAV:   6    -0.603929495061E+03   -0.20954E-03   -0.24343E-03 14000   0.354E-01    0.288E-01
DAV:   7    -0.603929269902E+03    0.22516E-03   -0.18736E-03 13580   0.310E-01    0.557E-02
DAV:   8    -0.603929359244E+03   -0.89342E-04   -0.33749E-04 12650   0.117E-01    0.707E-02
DAV:   9    -0.603929339635E+03    0.19609E-04   -0.28493E-05  6700   0.493E-02    0.393E-02
DAV:  10    -0.603929358083E+03   -0.18448E-04   -0.98400E-06  5990   0.511E-02    0.325E-02
DAV:  11    -0.603929349159E+03    0.89235E-05   -0.88273E-06  5900   0.407E-02
   1 F= -.60392935E+03 E0= -.60392935E+03  d E =-.328562E-24

S3, as DFT relaxed it:
P-1; a 4.988, b 8.217, c 10.251, α 72.1, β 86.7, γ 87.4
Si 2i 0.321 0.485 0.793
Si 2i 0.186 0.317 0.300
Si 2i 0.250 0.282 0.598
Sn 2i 0.695 0.170 0.013
Ge 2i 0.259 0.943 0.290
O 2i 0.002 0.803 0.298
O 2i 0.491 0.142 0.594
O 2i 0.362 0.427 0.654
O 2i 0.491 0.348 0.235
O 2i 0.148 0.359 0.444
O 2i 0.013 0.553 0.806
O 2i 0.110 0.120 0.326
O 2i 0.606 0.013 0.878
O 2i 0.607 0.666 0.073
Si has 4 O at 1.58–1.64 Å; Sn has 3 O at 2.03–2.23 Å; Ge has 4 O at 1.74–1.75 Å.

The relaxation of S3 on the coarser k-mesh, printed by the script:
step   energy/eV  volume/Å³  force/(eV/Å)  pressure/GPa  cycles
   1  -301.87919    405.721        0.3785         1.724      13
   2  -301.89704    397.657        0.3855          2.07      11
   3  -301.93211    394.718        0.1865        -0.389      12
   4  -301.93593    400.607        0.1572        -0.309      12
   5  -301.94404    398.963        0.0361         0.059      12

VASP's OSZICAR for S3, on the final 5×3×3 k-mesh:
       N       E                     dE             d eps       ncg     rms          rms(c)
DAV:   1    -0.301942416420E+03   -0.30194E+03   -0.67586E+00 10996   0.220E+01    0.527E+00
DAV:   2    -0.301934651445E+03    0.77650E-02   -0.64401E-01 11668   0.115E+01    0.512E+00
DAV:   3    -0.301941908898E+03   -0.72575E-02   -0.77391E-02 11470   0.150E+00    0.374E+00
DAV:   4    -0.301945526784E+03   -0.36179E-02   -0.48595E-02 11212   0.198E+00    0.350E-01
DAV:   5    -0.301944403967E+03    0.11228E-02   -0.86161E-03 11476   0.131E+00    0.324E-01
DAV:   6    -0.301944247940E+03    0.15603E-03   -0.24559E-03 11620   0.418E-01    0.130E-01
DAV:   7    -0.301944330451E+03   -0.82511E-04   -0.52898E-04 11428   0.231E-01    0.562E-02
DAV:   8    -0.301944282003E+03    0.48449E-04   -0.20636E-04  9628   0.230E-01    0.494E-02
DAV:   9    -0.301944270790E+03    0.11212E-04   -0.33953E-05  6853   0.659E-02    0.175E-02
DAV:  10    -0.301944265536E+03    0.52544E-05   -0.66610E-06  4588   0.409E-02
   1 F= -.30194427E+03 E0= -.30194427E+03  d E =-.628515E-22

S44, as DFT relaxed it:
P-1; a 4.849, b 11.093, c 16.203, α 72.5, β 89.7, γ 86.9
Si 2i 0.311 0.726 0.592
Si 2i 0.704 0.044 0.347
Si 2i 0.196 0.208 0.523
Si 2i 0.785 0.010 0.747
Si 2i 0.315 0.212 0.092
Si 2i 0.192 0.719 0.022
Sn 2i 0.601 0.336 0.644
Sn 2i 0.600 0.840 0.147
Ge 2i 0.188 0.490 0.751
Ge 2i 0.678 0.541 0.855
O 2i 0.673 0.152 0.743
O 2i 0.273 0.269 0.596
O 2i 0.225 0.816 0.651
O 2i 0.869 0.237 0.497
O 2i 0.107 0.999 0.723
O 2i 0.614 0.954 0.683
O 2i 0.367 0.261 0.433
O 2i 0.831 0.503 0.767
O 2i 0.247 0.054 0.557
O 2i 0.737 0.420 0.354
O 2i 0.319 0.340 0.753
O 2i 0.273 0.765 0.102
O 2i 0.234 0.308 0.147
O 2i 0.866 0.756 0.997
O 2i 0.677 0.457 0.166
O 2i 0.363 0.783 0.934
O 2i 0.239 0.565 0.044
O 2i 0.743 0.929 0.848
Si has 4 O at 1.59–1.64 Å; Sn has 3 O at 2.05–2.24 Å; Ge has 4 O at 1.74–1.76 Å.

The relaxation of S44 on the coarser k-mesh, printed by the script:
step   energy/eV  volume/Å³  force/(eV/Å)  pressure/GPa  cycles
   1   -603.6297    849.067        0.4158         1.643      11
   2    -603.654    832.192        0.4166         2.052      12
   3  -603.75121    825.511        0.2097        -0.382      15
   4  -603.74819    836.018        0.1588        -0.328      17
   5  -603.76656    833.295        0.0839         0.164      15
   6  -603.76891    826.648        0.0829        -0.013      12
   7  -603.77339    829.778        0.0196        -0.068      14

VASP's OSZICAR for S44, on the final 5×2×2 k-mesh:
       N       E                     dE             d eps       ncg     rms          rms(c)
DAV:   1    -0.603667009418E+03   -0.60367E+03   -0.11162E+01 11250   0.245E+01    0.792E+00
DAV:   2    -0.603762689291E+03   -0.95680E-01   -0.14523E+00 11920   0.714E+00    0.661E+00
DAV:   3    -0.603802953528E+03   -0.40264E-01   -0.61827E-01 11750   0.517E+00    0.222E+00
DAV:   4    -0.603772842762E+03    0.30111E-01   -0.11159E-01 11760   0.338E+00    0.970E-01
DAV:   5    -0.603773072489E+03   -0.22973E-03   -0.37223E-02 12000   0.992E-01    0.579E-01
DAV:   6    -0.603773408688E+03   -0.33620E-03   -0.40727E-03 11980   0.528E-01    0.275E-01
DAV:   7    -0.603773287252E+03    0.12144E-03   -0.22279E-03 11860   0.267E-01    0.907E-02
DAV:   8    -0.603773320918E+03   -0.33666E-04   -0.32768E-04 10150   0.207E-01    0.558E-02
DAV:   9    -0.603773327433E+03   -0.65146E-05   -0.11294E-04  7270   0.528E-02
   1 F= -.60377333E+03 E0= -.60377333E+03  d E =-.247175E-13

S2228, as DFT relaxed it:
P1; a 6.643, b 6.688, c 8.788, α 102.8, β 101.7, γ 115.4
Si 0.500 0.985 0.991
Si 0.389 0.870 0.300
Si 0.408 0.481 0.893
Si 0.993 0.482 0.491
Si 0.874 0.372 0.800
Si 0.902 0.964 0.406
Sn 0.118 0.224 0.110
Sn 0.505 0.460 0.514
Ge 0.837 0.536 0.146
Ge 0.339 0.009 0.654
O 0.516 0.449 0.063
O 0.659 0.106 0.730
O 0.873 0.564 0.947
O 0.771 0.212 0.065
O 0.423 0.345 0.721
O 0.308 0.997 0.855
O 0.409 0.970 0.149
O 0.622 0.855 0.378
O 0.526 0.757 0.915
O 0.027 0.936 0.570
O 0.163 0.599 0.226
O 0.381 0.064 0.448
O 0.261 0.697 0.566
O 0.930 0.849 0.234
O 0.802 0.481 0.344
O 0.876 0.465 0.640
O 0.123 0.366 0.873
O 0.022 0.248 0.428
Si has 4 O at 1.60–1.67 Å; Sn has 3 or 4 O at 2.20–2.60 Å; Ge has 6 O at 1.83–1.98 Å.

The relaxation of S2228 on the coarser k-mesh, printed by the script:
step   energy/eV  volume/Å³  force/(eV/Å)  pressure/GPa  cycles
   1  -301.31763    321.082        0.2413         2.135      14
   2  -301.34884    323.841        0.0345          0.04      14

VASP's OSZICAR for S2228, on the final 4×4×3 k-mesh:
       N       E                     dE             d eps       ncg     rms          rms(c)
DAV:   1    -0.301190719614E+03   -0.30119E+03   -0.48372E+00 10432   0.247E+01    0.326E+00
DAV:   2    -0.301343655025E+03   -0.15294E+00   -0.16588E+00 12856   0.880E+00    0.523E+00
DAV:   3    -0.301358594244E+03   -0.14939E-01   -0.82516E-02 12640   0.211E+00    0.697E+00
DAV:   4    -0.301349854880E+03    0.87394E-02   -0.54445E-02 12208   0.183E+00    0.391E+00
DAV:   5    -0.301348371546E+03    0.14833E-02   -0.63546E-02 12736   0.177E+00    0.160E+00
DAV:   6    -0.301348992143E+03   -0.62060E-03   -0.51238E-03 12776   0.432E-01    0.193E+00
DAV:   7    -0.301348907557E+03    0.84586E-04   -0.11378E-03 12032   0.374E-01    0.119E+00
DAV:   8    -0.301348804477E+03    0.10308E-03   -0.63227E-04 12768   0.177E-01    0.812E-01
DAV:   9    -0.301348773371E+03    0.31106E-04   -0.95509E-05  9297   0.839E-02    0.568E-01
DAV:  10    -0.301348750255E+03    0.23116E-04   -0.18464E-05  5888   0.656E-02    0.508E-01
DAV:  11    -0.301348747966E+03    0.22881E-05   -0.15463E-05  5577   0.650E-02
   1 F= -.30134875E+03 E0= -.30134875E+03  d E =-.118762E-12

Ge, as DFT relaxed it:
Fd-3m (origin choice 1); a 5.656, b 5.656, c 5.656, α 90.0, β 90.0, γ 90.0
Ge 8b 0.000 0.000 0.500
Ge has 4 neighbours at 2.45 Å.

The relaxation of Ge on the coarser k-mesh, printed by the script:
step  energy/eV  volume/Å³  force/(eV/Å)  pressure/GPa  cycles
   1  -26.87839     45.948             0        -1.118       7
   2  -26.88089     45.035             0         0.354      12
   3  -26.88108     45.223             0         0.043      13

VASP's OSZICAR for Ge, on the final 10×10×10 k-mesh:
       N       E                     dE             d eps       ncg     rms          rms(c)
DAV:   1    -0.268975502895E+02   -0.26898E+02   -0.48064E-01  3376   0.967E+00    0.520E-01
DAV:   2    -0.268963148307E+02    0.12355E-02   -0.54765E-02  5040   0.352E+00    0.681E-01
DAV:   3    -0.268965309774E+02   -0.21615E-03   -0.89378E-04  4512   0.366E-01    0.558E-01
DAV:   4    -0.268970326021E+02   -0.50162E-03   -0.80671E-04  4128   0.478E-01    0.429E-02
DAV:   5    -0.268970295863E+02    0.30157E-05   -0.36679E-05  4640   0.633E-02    0.438E-03
DAV:   6    -0.268970273538E+02    0.22325E-05   -0.39241E-06  4816   0.232E-02    0.549E-03
DAV:   7    -0.268970274598E+02   -0.10599E-06   -0.49656E-08  2528   0.155E-03
   1 F= -.26897027E+02 E0= -.26897026E+02  d E =-.333023E-05

SnO, as DFT relaxed it:
P4/nmm (origin choice 1); a 3.799, b 3.799, c 4.788, α 90.0, β 90.0, γ 90.0
Sn 2c 0.000 0.500 0.240
O 2a 0.500 0.500 0.000
Sn has 4 O at 2.22 Å.

The relaxation of SnO on the coarser k-mesh, printed by the script:
step  energy/eV  volume/Å³  force/(eV/Å)  pressure/GPa  cycles
   1  -65.83382     72.066        0.0742        -1.022      11
   2  -65.84218     70.632        0.0673        -0.401      12
   3  -65.84531     68.725        0.0149         0.218      12
   4  -65.84552     69.125        0.0035         0.001      12

VASP's OSZICAR for SnO, on the final 6×6×5 k-mesh:
       N       E                     dE             d eps       ncg     rms          rms(c)
DAV:   1    -0.658353393790E+02   -0.65835E+02   -0.11256E+00  4432   0.157E+01    0.975E-01
DAV:   2    -0.658415168469E+02   -0.61775E-02   -0.51910E-02  4096   0.167E+00    0.661E-01
DAV:   3    -0.658473968005E+02   -0.58800E-02   -0.17472E-02  3952   0.863E-01    0.191E-01
DAV:   4    -0.658477491215E+02   -0.35232E-03   -0.22286E-03  4688   0.308E-01    0.514E-02
DAV:   5    -0.658476637934E+02    0.85328E-04   -0.14017E-04  3824   0.171E-01    0.175E-02
DAV:   6    -0.658476403432E+02    0.23450E-04   -0.19318E-05  4736   0.395E-02    0.125E-02
DAV:   7    -0.658475743526E+02    0.65991E-04   -0.21989E-05  3824   0.328E-02    0.446E-03
DAV:   8    -0.658475867063E+02   -0.12354E-04   -0.12116E-06  3472   0.986E-03    0.109E-03
DAV:   9    -0.658475854846E+02    0.12217E-05   -0.15871E-07  2640   0.536E-03    0.529E-04
DAV:  10    -0.658475856267E+02   -0.14211E-06   -0.83478E-08  2720   0.489E-03
   1 F= -.65847586E+02 E0= -.65847547E+02  d E =-.764038E-04

Sn5O6, as DFT relaxed it:
P21/c; a 13.535, b 4.829, c 5.796, α 90.0, β 92.7, γ 90.0
Sn 4e 0.599 0.003 0.181
Sn 4e 0.804 0.998 0.650
Sn 2a 0.000 0.500 0.500
O 4e 0.861 0.180 0.961
O 4e 0.057 0.197 0.293
O 4e 0.456 0.319 0.628
Sn has 3 or 6 O at 2.07–2.13 Å.

The relaxation of Sn5O6 on the coarser k-mesh, printed by the script:
step   energy/eV  volume/Å³  force/(eV/Å)  pressure/GPa  cycles
   1  -346.42145    394.015         0.133        -0.483      14
   2  -346.44874    386.171        0.1349         0.015      13
   3  -346.47065    377.886        0.0748         0.361      12
   4  -346.47471     377.45        0.0177         0.098      13
   5  -346.47595    378.392        0.0134        -0.027      15

VASP's OSZICAR for Sn5O6, on the final 5×4×2 k-mesh:
       N       E                     dE             d eps       ncg     rms          rms(c)
DAV:   1    -0.347543810569E+03   -0.34754E+03   -0.12967E+01  7936   0.624E+01    0.686E+00
DAV:   2    -0.346411211522E+03    0.11326E+01   -0.33374E+00  8592   0.502E+01    0.179E+00
DAV:   3    -0.346487390119E+03   -0.76179E-01   -0.13158E+00  8824   0.107E+01    0.148E+00
DAV:   4    -0.346489600943E+03   -0.22108E-02   -0.10075E-01  9344   0.476E+00    0.135E+00
DAV:   5    -0.346494286905E+03   -0.46860E-02   -0.22308E-02  9136   0.178E+00    0.612E-01
DAV:   6    -0.346494747371E+03   -0.46047E-03   -0.15562E-02  9360   0.207E+00    0.148E-01
DAV:   7    -0.346494639695E+03    0.10768E-03   -0.26470E-03  8744   0.517E-01    0.177E-01
DAV:   8    -0.346494651745E+03   -0.12050E-04   -0.19724E-04  7472   0.167E-01    0.138E-01
DAV:   9    -0.346494406517E+03    0.24523E-03   -0.25926E-04  8112   0.350E-01    0.486E-02
DAV:  10    -0.346494269312E+03    0.13721E-03   -0.78774E-05  6936   0.140E-01    0.196E-02
DAV:  11    -0.346494251175E+03    0.18137E-04   -0.18464E-05  4072   0.750E-02    0.130E-02
DAV:  12    -0.346494257612E+03   -0.64371E-05   -0.10489E-05  3768   0.575E-02
   1 F= -.34649426E+03 E0= -.34649426E+03  d E =-.182034E-15

Sn3O4, as DFT relaxed it:
P42/mbc; a 8.630, b 8.630, c 6.207, α 90.0, β 90.0, γ 90.0
Sn 8h 0.164 0.853 0.500
Sn 4d 0.000 0.500 0.750
O 8h 0.874 0.400 0.500
O 8g 0.169 0.331 0.750
Sn has 3 or 6 O at 2.06–2.21 Å.

The relaxation of Sn3O4 on the coarser k-mesh, printed by the script:
step   energy/eV  volume/Å³  force/(eV/Å)  pressure/GPa  cycles
   1  -429.27865    470.128        0.0799        -1.089      13
   2  -429.30535    460.787        0.0874         0.071      12
   3  -429.31248    462.206        0.0146         0.101      17

VASP's OSZICAR for Sn3O4, on the final 4×3×3 k-mesh:
       N       E                     dE             d eps       ncg     rms          rms(c)
DAV:   1    -0.430214890296E+03   -0.43021E+03   -0.17713E+01  5728   0.359E+01    0.735E+00
DAV:   2    -0.429302831112E+03    0.91206E+00   -0.25813E+00  5776   0.321E+01    0.514E+00
DAV:   3    -0.429370560682E+03   -0.67730E-01   -0.74941E-01  5816   0.479E+00    0.226E+00
DAV:   4    -0.429372891145E+03   -0.23305E-02   -0.91065E-02  5576   0.729E+00    0.102E+00
DAV:   5    -0.429372471818E+03    0.41933E-03   -0.25650E-02  6000   0.204E+00    0.435E-01
DAV:   6    -0.429372062003E+03    0.40981E-03   -0.74199E-03  5712   0.107E+00    0.209E-01
DAV:   7    -0.429371995943E+03    0.66060E-04   -0.92665E-04  5528   0.397E-01    0.124E-01
DAV:   8    -0.429371908996E+03    0.86946E-04   -0.58050E-04  5016   0.485E-01    0.532E-02
DAV:   9    -0.429371787813E+03    0.12118E-03   -0.98616E-05  3600   0.262E-01    0.192E-02
DAV:  10    -0.429371710475E+03    0.77338E-04   -0.58135E-05  3104   0.973E-02    0.524E-03
DAV:  11    -0.429371687828E+03    0.22647E-04   -0.21500E-05  2408   0.519E-02    0.379E-03
DAV:  12    -0.429371681640E+03    0.61873E-05   -0.59614E-06  2136   0.539E-02
   1 F= -.42937168E+03 E0= -.42937168E+03  d E =-.131200E-19

SiSnO3, as DFT relaxed it:
P2/c; a 11.334, b 6.923, c 12.919, α 90.0, β 120.9, γ 90.0
Si 4g 0.857 0.594 0.897
Si 4g 0.541 0.873 0.657
Si 4g 0.254 0.822 0.455
Sn 4g 0.572 0.374 0.666
Sn 4g 0.127 0.955 0.174
Sn 4g 0.217 0.319 0.397
O 4g 0.748 0.426 0.830
O 4g 0.810 0.753 0.963
O 4g 0.605 0.700 0.616
O 4g 0.646 0.052 0.718
O 4g 0.395 0.946 0.541
O 2f 0.500 0.776 0.750
O 4g 0.287 0.634 0.399
O 2c 0.000 0.500 0.000
O 4g 0.120 0.274 0.197
O 4g 0.148 0.966 0.349
Si has 4 O at 1.59–1.65 Å; Sn has 3 or 4 O at 2.06–2.54 Å.

The relaxation of SiSnO3 on the coarser k-mesh, printed by the script:
step   energy/eV  volume/Å³  force/(eV/Å)  pressure/GPa  cycles
   1  -745.95466    899.161        0.3151        -1.565      13
   2  -746.07706    881.295        0.3117        -0.778      13
   3   -746.1941    872.681        0.1148        -0.224      12
   4  -746.20171    869.205        0.0428         0.044      14
   5  -746.20463    869.715        0.0103         0.003      15

VASP's OSZICAR for SiSnO3, on the final 4×3×2 k-mesh:
       N       E                     dE             d eps       ncg     rms          rms(c)
DAV:   1    -0.745937343078E+03   -0.74594E+03   -0.11808E+01 11691   0.302E+01    0.623E+00
DAV:   2    -0.746173644307E+03   -0.23630E+00   -0.26377E+00 12699   0.114E+01    0.579E+00
DAV:   3    -0.746211756879E+03   -0.38113E-01   -0.37222E-01 13527   0.402E+00    0.227E+00
DAV:   4    -0.746222821588E+03   -0.11065E-01   -0.67859E-02 13329   0.293E+00    0.469E-01
DAV:   5    -0.746222038408E+03    0.78318E-03   -0.12354E-02 12456   0.122E+00    0.396E-01
DAV:   6    -0.746221885946E+03    0.15246E-03   -0.21616E-03 13257   0.344E-01    0.126E-01
DAV:   7    -0.746221345955E+03    0.53999E-03   -0.54069E-04 11241   0.199E-01    0.442E-02
DAV:   8    -0.746221071273E+03    0.27468E-03   -0.12459E-04  7209   0.959E-02    0.135E-02
DAV:   9    -0.746220992000E+03    0.79273E-04   -0.25103E-05  5589   0.803E-02    0.882E-03
DAV:  10    -0.746221022498E+03   -0.30498E-04   -0.14652E-05  5436   0.732E-02    0.561E-03
DAV:  11    -0.746220982563E+03    0.39935E-04   -0.14960E-05  5409   0.498E-02    0.248E-03
DAV:  12    -0.746220982877E+03   -0.31421E-06   -0.13387E-05  5112   0.556E-02
   1 F= -.74622098E+03 E0= -.74622098E+03  d E =-.443988E-12

SiSn6O8, as DFT relaxed it:
P63mc; a 7.278, b 7.278, c 11.752, α 90.0, β 90.0, γ 120.0
Si 2b 0.333 0.667 0.595
Sn 6c 0.342 0.171 0.595
Sn 6c 0.495 0.505 0.851
O 6c 0.616 0.808 0.919
O 6c 0.456 0.913 0.547
O 2b 0.667 0.333 0.616
O 2b 0.667 0.333 0.234
Si has 4 O at 1.64–1.65 Å; Sn has 2 or 4 O at 2.06–2.46 Å.

The relaxation of SiSn6O8 on the coarser k-mesh, printed by the script:
step   energy/eV  volume/Å³  force/(eV/Å)  pressure/GPa  cycles
   1  -452.93612    556.853        0.0899        -1.169      13
   2  -452.99784     545.79        0.0907        -0.415      12
   3  -453.01831    539.104        0.0141         0.032      15

VASP's OSZICAR for SiSn6O8, on the final 4×4×2 k-mesh:
       N       E                     dE             d eps       ncg     rms          rms(c)
DAV:   1    -0.452960654437E+03   -0.45296E+03   -0.68029E+00  4648   0.286E+01    0.314E+00
DAV:   2    -0.453081938076E+03   -0.12128E+00   -0.12615E+00  5408   0.102E+01    0.271E+00
DAV:   3    -0.453131534478E+03   -0.49596E-01   -0.34044E-01  5496   0.479E+00    0.102E+00
DAV:   4    -0.453127574336E+03    0.39601E-02   -0.43899E-02  5168   0.353E+00    0.580E-01
DAV:   5    -0.453125551117E+03    0.20232E-02   -0.21393E-02  4968   0.109E+00    0.287E-01
DAV:   6    -0.453126810455E+03   -0.12593E-02   -0.28256E-03  4808   0.508E-01    0.114E-01
DAV:   7    -0.453125748092E+03    0.10624E-02   -0.10952E-03  5032   0.286E-01    0.338E-02
DAV:   8    -0.453125845648E+03   -0.97556E-04   -0.95988E-05  3288   0.203E-01    0.193E-02
DAV:   9    -0.453125681277E+03    0.16437E-03   -0.11579E-04  3648   0.100E-01    0.144E-02
DAV:  10    -0.453125624656E+03    0.56621E-04   -0.75233E-06  2048   0.898E-02    0.912E-03
DAV:  11    -0.453125625634E+03   -0.97815E-06   -0.81181E-06  2048   0.617E-02
   1 F= -.45312563E+03 E0= -.45312563E+03  d E =-.435291E-18

Si2GeO6, as DFT relaxed it:
C2/c; a 10.325, b 10.381, c 5.173, α 90.0, β 120.0, γ 90.0
Si 8f 0.296 0.920 0.715
Ge 4e 0.500 0.697 0.750
O 8f 0.341 0.023 0.979
O 8f 0.387 0.213 0.347
O 8f 0.117 0.897 0.559
Si has 4 O at 1.61–1.62 Å; Ge has 4 O at 1.74–1.75 Å.

The relaxation of Si2GeO6 on the coarser k-mesh, printed by the script:
step   energy/eV  volume/Å³  force/(eV/Å)  pressure/GPa  cycles
   1  -177.34409    265.502         0.089        -0.697       8
   2  -177.39056    260.222        0.1248        -0.439      13
   3  -177.41465    252.124        0.1925        -0.739      14
   4  -177.42018    250.741        0.1103         0.525      10
   5  -177.42576    251.115        0.0778         0.077      12
   6  -177.42855    251.197        0.0416        -0.159      12
   7  -177.42686    250.754        0.2814        -1.554      12
   8  -177.43517    250.843        0.1306        -0.424      12
   9  -177.43664     250.01        0.2575        -1.697      11
  10  -177.44354    249.852        0.1825        -0.835      12
  11  -177.44376    248.318        0.3613         -2.15      11
  12   -177.4545    248.746        0.1781        -1.057      15
  13  -177.46145     247.02        0.3792        -2.231      11
  14  -177.47228    246.585        0.1994        -1.342      12
  15  -177.48927    244.273         0.132        -0.674       9
  16  -177.51278    241.608        0.1469        -0.199      11
  17   -177.5169    239.681        0.1749        -0.124      10
  18  -177.51914    240.502        0.0899          0.26      12
  19  -177.51932    239.955        0.0842         0.117      12
  20  -177.52026    240.281        0.0311        -0.069      11
  21  -177.52042    240.005         0.013         0.063      14

VASP's OSZICAR for Si2GeO6, on the final 5×4×4 k-mesh:
       N       E                     dE             d eps       ncg     rms          rms(c)
DAV:   1    -0.177528201509E+03   -0.17753E+03   -0.36105E+00  6836   0.180E+01    0.467E+00
DAV:   2    -0.177522912668E+03    0.52888E-02   -0.15247E-01  7172   0.416E+00    0.380E+00
DAV:   3    -0.177522309709E+03    0.60296E-03   -0.62396E-02  6716   0.163E+00    0.627E-01
DAV:   4    -0.177519949006E+03    0.23607E-02   -0.88884E-03  7276   0.751E-01    0.184E-01
DAV:   5    -0.177519987913E+03   -0.38907E-04   -0.11561E-03  7236   0.251E-01    0.976E-02
DAV:   6    -0.177520011498E+03   -0.23585E-04   -0.10937E-04  6828   0.106E-01    0.692E-02
DAV:   7    -0.177520028205E+03   -0.16707E-04   -0.40630E-05  6724   0.563E-02    0.143E-02
DAV:   8    -0.177520028615E+03   -0.41028E-06   -0.62400E-06  3700   0.389E-02
   1 F= -.17752003E+03 E0= -.17752003E+03  d E =-.152948E-11

SiGeO4, as DFT relaxed it:
I-4; a 4.875, b 4.875, c 7.415, α 90.0, β 90.0, γ 90.0
Si 2c 0.000 0.500 0.250
Ge 2b 0.500 0.500 0.000
O 8g 0.762 0.643 0.130
Si has 4 O at 1.62 Å; Ge has 4 O at 1.74 Å.

The relaxation of SiGeO4 on the coarser k-mesh, printed by the script:
step  energy/eV  volume/Å³  force/(eV/Å)  pressure/GPa  cycles
   1  -59.42634     92.194        0.1244        -0.374       8
   2  -59.43649     90.361        0.1192        -0.031      11
   3  -59.44216     88.118        0.0186        -0.072      11

VASP's OSZICAR for SiGeO4, on the final 6×6×6 k-mesh:
       N       E                     dE             d eps       ncg     rms          rms(c)
DAV:   1    -0.594425343620E+02   -0.59443E+02   -0.12746E+00  4072   0.175E+01    0.200E+00
DAV:   2    -0.594416222694E+02    0.91209E-03   -0.17762E-01  4904   0.894E+00    0.231E+00
DAV:   3    -0.594424927298E+02   -0.87046E-03   -0.86201E-03  4560   0.811E-01    0.193E+00
DAV:   4    -0.594423599984E+02    0.13273E-03   -0.49550E-03  4152   0.817E-01    0.137E-01
DAV:   5    -0.594422999684E+02    0.60030E-04   -0.34121E-04  4560   0.204E-01    0.109E-01
DAV:   6    -0.594422910814E+02    0.88870E-05   -0.58208E-05  4832   0.745E-02    0.434E-02
DAV:   7    -0.594422963701E+02   -0.52888E-05   -0.87619E-06  4304   0.596E-02    0.103E-02
DAV:   8    -0.594422974476E+02   -0.10775E-05   -0.13289E-06  2304   0.125E-02
   1 F= -.59442297E+02 E0= -.59442297E+02  d E =-.892153E-27

Si2SnO6, as DFT relaxed it:
C2/c; a 9.662, b 8.887, c 5.334, α 90.0, β 109.6, γ 90.0
Si 8f 0.802 0.584 0.264
Sn 4e 0.000 0.891 0.250
O 8f 0.859 0.509 0.039
O 8f 0.852 0.756 0.308
O 8f 0.620 0.430 0.648
Si has 4 O at 1.60–1.67 Å; Sn has 6 O at 1.97–2.14 Å.

The relaxation of Si2SnO6 on the coarser k-mesh, printed by the script:
step   energy/eV  volume/Å³  force/(eV/Å)  pressure/GPa  cycles
   1   -199.8766    218.743        0.1078        -1.093       9
   2  -199.89107    215.689        0.0194        -0.012      10

VASP's OSZICAR for Si2SnO6, on the final 5×4×4 k-mesh:
       N       E                     dE             d eps       ncg     rms          rms(c)
DAV:   1    -0.199903192133E+03   -0.19990E+03   -0.39495E+00  7988   0.232E+01    0.475E+00
DAV:   2    -0.199895133009E+03    0.80591E-02   -0.32427E-01  8428   0.508E+00    0.378E+00
DAV:   3    -0.199899784261E+03   -0.46513E-02   -0.13745E-01  8316   0.309E+00    0.903E-01
DAV:   4    -0.199890679420E+03    0.91048E-02   -0.40054E-02  8092   0.193E+00    0.403E-01
DAV:   5    -0.199891068903E+03   -0.38948E-03   -0.43155E-03  8188   0.596E-01    0.784E-02
DAV:   6    -0.199891062653E+03    0.62499E-05   -0.21687E-04  7580   0.380E-01    0.447E-02
DAV:   7    -0.199891072519E+03   -0.98654E-05   -0.19228E-05  4484   0.131E-01    0.169E-02
DAV:   8    -0.199891075437E+03   -0.29185E-05   -0.32008E-05  5084   0.103E-01
   1 F= -.19989108E+03 E0= -.19989108E+03  d E =-.127437E-13

Si5Sn2GeO14, as DFT relaxed it:
P-1; a 7.147, b 7.415, c 12.678, α 91.8, β 92.7, γ 116.8
Si 2i 0.096 0.362 0.372
Si 2i 0.405 0.617 0.133
Si 2i 0.501 0.248 0.092
Si 2i 0.015 0.750 0.408
Si 2i 0.965 0.304 0.138
Sn 2i 0.016 0.876 0.118
Sn 2i 0.493 0.116 0.375
Ge 2i 0.539 0.679 0.367
O 2i 0.349 0.429 0.389
O 2i 0.489 0.754 0.243
O 2i 0.772 0.662 0.364
O 2i 0.073 0.568 0.379
O 2i 0.973 0.215 0.463
O 2i 0.456 0.427 0.143
O 2i 0.981 0.139 0.058
O 2i 0.171 0.952 0.357
O 2i 0.520 0.750 0.037
O 2i 0.338 0.035 0.130
O 2i 0.004 0.246 0.257
O 2i 0.149 0.531 0.116
O 2i 0.527 0.859 0.453
O 2i 0.744 0.309 0.127
Si has 4 O at 1.59–1.65 Å; Sn has 3 O at 2.05–2.28 Å; Ge has 4 O at 1.72–1.78 Å.

The relaxation of Si5Sn2GeO14 on the coarser k-mesh, printed by the script:
step   energy/eV  volume/Å³  force/(eV/Å)  pressure/GPa  cycles
   1  -485.10915     609.19        0.3633         1.622       9
   2  -485.12974    597.074        0.3717          2.03      12
   3  -485.19017    596.163        0.1269        -0.106      13
   4  -485.19015    597.751        0.1291         -0.14      16
   5  -485.19724    597.797        0.0219         0.066      14

VASP's OSZICAR for Si5Sn2GeO14, on the final 4×4×2 k-mesh:
       N       E                     dE             d eps       ncg     rms          rms(c)
DAV:   1    -0.485094015991E+03   -0.48509E+03   -0.85698E+00 14720   0.271E+01    0.681E+00
DAV:   2    -0.485173164574E+03   -0.79149E-01   -0.11574E+00 15624   0.691E+00    0.577E+00
DAV:   3    -0.485208329786E+03   -0.35165E-01   -0.46710E-01 15520   0.585E+00    0.172E+00
DAV:   4    -0.485186793633E+03    0.21536E-01   -0.87902E-02 15664   0.355E+00    0.639E-01
DAV:   5    -0.485187124347E+03   -0.33071E-03   -0.19286E-02 15680   0.742E-01    0.488E-01
DAV:   6    -0.485187359451E+03   -0.23510E-03   -0.19576E-03 15680   0.434E-01    0.250E-01
DAV:   7    -0.485187047697E+03    0.31175E-03   -0.15134E-03 14544   0.315E-01    0.827E-02
DAV:   8    -0.485187210593E+03   -0.16290E-03   -0.39225E-04 14584   0.127E-01    0.753E-02
DAV:   9    -0.485187201866E+03    0.87268E-05   -0.39135E-05  8208   0.496E-02
   1 F= -.48518720E+03 E0= -.48518720E+03  d E =-.459975E-22
